# A search for the full decomposition for S324: MnV3Pd2F21

Its self-consistent runs, the preliminary ones and those for corrections included. Energies and band edges depend on the cutoff and k-points, and different programs and functionals share no zero
| Program | Functional | Cutoff (eV) | Cell | Å³/atom | k-points | Energy (eV) | Pressure (GPa) | Largest force (eV/Å) |
| --- | --- | --- | --- | --- | --- | --- | --- | --- |
| VASP | r2scan+rvv10 (spin) | 500 | V2F8 | 12.833 | 16 | −85.36349 |  | 0.4376 |
| VASP | r2scan+rvv10 (spin) | 600 | V2F8 | 11.940 | 10 | −85.44827 | 0.026 | 0.0085 |
| VASP | r2scan+rvv10 | 500 | V2F8 | 11.940 | 16 | −84.23756 |  | 0.2102 |
| VASP | r2scan+rvv10 (spin) | 500 | V2F8 | 11.940 | 16 | −85.43556 |  | 0.0108 |
| VASP | r2scan+rvv10 (spin) | 500 | V2F8 | 11.940 | 16 | −85.44721 |  | 0.0309 |
| VASP | r2scan+rvv10 (spin) | 500 | V4F16 | 11.940 | 8 | −170.87986 |  | 0.0233 |
| VASP | r2scan+rvv10 (spin) | 500 | V2F8 | 11.940 | 16 | −85.43009 |  | 0.0281 |
| VASP | r2scan+rvv10 (spin) | 500 | V4F16 | 11.940 | 8 | −170.90317 |  | 0.0381 |
| VASP | r2scan+rvv10 (spin) | 500 | V4F16 | 11.940 | 10 | −170.87235 |  | 0.0356 |
| VASP | r2scan+rvv10 (spin) | 500 | V2F8 | 11.940 | 16 | −85.43519 |  | 0.0112 |
| VASP | r2scan+rvv10 (spin) | 600 | V4F16 | 11.940 | 30 | −170.92325 | −0.029 | 0.0387 |
| VASP | r2scan+rvv10 (spin) | 500 | V8F40 | 13.393 | 5 | −380.37592 |  | 0.5050 |
| VASP | r2scan+rvv10 | 600 | V8F40 | 12.939 | 4 | −380.45086 | −0.016 | 0.0165 |
| VASP | r2scan+rvv10 | 600 | V8F40 | 12.939 | 15 | −380.45245 | −0.009 | 0.0163 |
| VASP | r2scan+rvv10 (spin) | 500 | Mn1Pd1F6 | 12.299 | 14 | −71.88464 |  | 0.1300 |
| VASP | r2scan+rvv10 (spin) | 600 | Mn1Pd1F6 | 11.994 | 10 | −71.89966 | 0.097 | 0.0225 |
| VASP | r2scan+rvv10 | 500 | Mn1Pd1F6 | 11.994 | 14 | −68.89370 |  | 0.3507 |
| VASP | r2scan+rvv10 (spin) | 500 | Mn1Pd1F6 | 11.994 | 14 | −71.89232 |  | 0.0286 |
| VASP | r2scan+rvv10 (spin) | 500 | Mn1Pd1F6 | 11.994 | 14 | −71.93676 |  | 0.1493 |
| VASP | r2scan+rvv10 (spin) | 500 | Mn2Pd2F12 | 11.994 | 20 | −143.78137 |  | 0.1260 |
| VASP | r2scan+rvv10 (spin) | 500 | Mn2Pd2F12 | 11.994 | 8 | −143.83858 |  | 0.2831 |
| VASP | r2scan+rvv10 (spin) | 600 | Mn1Pd1F6 | 11.773 | 10 | −71.95448 | 0.011 | 0.0012 |
| VASP | r2scan+rvv10 (spin) | 500 | F6Pd1V1 | 12.704 | 26 | −73.72270 |  | 0.4833 |
| VASP | r2scan+rvv10 (spin) | 600 | F6Pd1V1 | 12.403 | 26 | −73.77065 | −0.057 | 0.0357 |
| VASP | r2scan+rvv10 (spin) | 600 | F6Pd1V1 | 12.403 | 112 | −73.77060 | −0.049 | 0.0356 |
| VASP | r2scan+rvv10 | 500 | F6Pd1V1 | 12.403 | 51 | −72.93121 |  | 0.6882 |
| VASP | r2scan+rvv10 (spin) | 500 | F6Pd1V1 | 12.403 | 51 | −73.75043 |  | 0.0558 |
| VASP | r2scan+rvv10 (spin) | 500 | F6Pd1V1 | 12.403 | 51 | −73.84354 |  | 0.2155 |
| VASP | r2scan+rvv10 (spin) | 500 | F12Pd2V2 | 12.403 | 21 | −147.62153 |  | 0.1901 |
| VASP | r2scan+rvv10 (spin) | 500 | F6Pd1V1 | 12.403 | 42 | −73.74894 |  | 0.0553 |
| VASP | r2scan+rvv10 (spin) | 500 | F12Pd2V2 | 12.403 | 21 | −147.60513 |  | 0.4541 |
| VASP | r2scan+rvv10 (spin) | 500 | F6Pd1V1 | 12.403 | 42 | −73.74843 |  | 0.0556 |
| VASP | r2scan+rvv10 (spin) | 500 | F12Pd2V2 | 12.403 | 21 | −147.67249 |  | 0.2785 |
| VASP | r2scan+rvv10 (spin) | 500 | F6Pd1V1 | 12.403 | 42 | −73.74979 |  | 0.0554 |
| VASP | r2scan+rvv10 (spin) | 500 | F12Pd2V2 | 12.403 | 21 | −147.62374 |  | 0.4512 |
| VASP | r2scan+rvv10 (spin) | 500 | F12Pd2V2 | 12.403 | 21 | −147.71999 |  | 0.1901 |
| VASP | r2scan+rvv10 (spin) | 500 | F12Pd2V2 | 12.403 | 21 | −147.61000 |  | 0.3006 |
| VASP | r2scan+rvv10 (spin) | 600 | F12Pd2V2 | 12.340 | 14 | −147.77179 | 0.011 | 0.0085 |
| VASP | r2scan+rvv10 (spin) | 600 | F12Pd2V2 | 12.341 | 14 | −147.77193 | 0.074 | 0.0046 |
| VASP | r2scan+rvv10 (spin) | 500 | Mn1Pd1 | 15.042 | 19 | −38.04428 |  | 0.0000 |
| VASP | r2scan+rvv10 (spin) | 600 | Mn1Pd1 | 14.867 | 40 | −38.04896 | 0.222 | 0.0000 |
| VASP | r2scan+rvv10 (spin) | 500 | Mn1Pd1 | 14.867 | 60 | −38.03233 |  | 0.0000 |
| VASP | r2scan+rvv10 (spin) | 500 | Mn2Pd2 | 14.867 | 35 | −76.06819 |  | 0.0000 |
| VASP | r2scan+rvv10 (spin) | 500 | Mn1Pd1 | 14.867 | 70 | −38.02025 |  | 0.0000 |
| VASP | r2scan+rvv10 (spin) | 500 | Mn2Pd2 | 14.867 | 112 | −76.01594 |  | 0.0000 |
| VASP | r2scan+rvv10 (spin) | 500 | Mn1Pd1 | 14.867 | 84 | −38.03038 |  | 0.0000 |
| VASP | r2scan+rvv10 (spin) | 500 | Mn2Pd2 | 14.867 | 80 | −76.04171 |  | 0.0000 |
| VASP | r2scan+rvv10 (spin) | 500 | Mn4Pd4 | 14.867 | 49 | −152.09023 |  | 0.1412 |
| VASP | r2scan+rvv10 (spin) | 600 | Mn2Pd2 | 14.500 | 24 | −76.43177 | 0.217 | 0.0000 |
| VASP | r2scan+rvv10 (spin) | 600 | Mn2Pd2 | 14.527 | 24 | −76.42022 | −0.030 | 0.0000 |
| VASP | r2scan+rvv10 (spin) | 600 | Mn2Pd2 | 14.527 | 184 | −76.44081 | −0.035 | 0.0000 |
| VASP | r2scan+rvv10 (spin) | 600 | Mn2Pd2 | 14.867 | 72 | −76.11379 | −0.091 | 0.0000 |
| VASP | r2scan+rvv10 (spin) | 500 | V4Pd2 | 13.848 | 12 | −106.39726 |  | 0.1522 |
| VASP | r2scan+rvv10 | 600 | V4Pd2 | 13.696 | 18 | −106.46458 | 0.145 | 0.0078 |
| VASP | r2scan+rvv10 (spin) | 500 | V4Pd2 | 13.696 | 44 | −106.43908 |  | 0.1238 |
| VASP | r2scan+rvv10 | 500 | V4Pd2 | 13.696 | 44 | −106.43907 |  | 0.1175 |
| VASP | r2scan+rvv10 (spin) | 500 | V4Pd2 | 13.696 | 44 | −106.43907 |  | 0.1223 |
| VASP | r2scan+rvv10 (spin) | 500 | V4Pd2 | 13.696 | 44 | −106.43906 |  | 0.1241 |
| VASP | r2scan+rvv10 | 600 | V4Pd2 | 13.696 | 72 | −106.52461 | −0.219 | 0.1121 |
| VASP | r2scan+rvv10 (spin) | 500 | Pd1V5 | 13.479 | 20 | −100.79029 |  | 0.1090 |
| VASP | r2scan+rvv10 | 600 | Pd1V5 | 13.315 | 35 | −100.89362 | 0.134 | 0.0068 |
| VASP | r2scan+rvv10 (spin) | 500 | Pd1V5 | 13.315 | 86 | −100.76941 |  | 0.1109 |
| VASP | r2scan+rvv10 | 500 | Pd1V5 | 13.315 | 86 | −100.76941 |  | 0.1122 |
| VASP | r2scan+rvv10 (spin) | 500 | Pd1V5 | 13.315 | 86 | −100.76941 |  | 0.1118 |
| VASP | r2scan+rvv10 (spin) | 500 | Pd1V5 | 13.315 | 86 | −100.76941 |  | 0.1117 |
| VASP | r2scan+rvv10 (spin) | 500 | Pd1V5 | 13.315 | 86 | −100.76941 |  | 0.1114 |
| VASP | r2scan+rvv10 (spin) | 500 | Pd1V5 | 13.315 | 86 | −100.76940 |  | 0.1110 |
| VASP | r2scan+rvv10 | 600 | Pd1V5 | 13.315 | 184 | −100.86270 | 0.304 | 0.1144 |
| VASP | r2scan+rvv10 (spin) | 500 | Mn1Pd1 | 15.056 | 24 | −38.02442 |  | 0.0000 |
| VASP | r2scan+rvv10 (spin) | 600 | Mn1Pd1 | 14.888 | 70 | −38.05378 | 0.265 | 0.0000 |
| VASP | r2scan+rvv10 (spin) | 600 | Mn1Pd1 | 14.915 | 70 | −38.05371 | −0.065 | 0.0000 |
| VASP | r2scan+rvv10 (spin) | 500 | Mn1Pd1 | 14.915 | 135 | −38.02094 |  | 0.0000 |
| VASP | r2scan+rvv10 (spin) | 500 | Mn2Pd2 | 14.915 | 75 | −76.06917 |  | 0.0000 |
| VASP | r2scan+rvv10 (spin) | 500 | Mn1Pd1 | 14.915 | 150 | −38.02089 |  | 0.0000 |
| VASP | r2scan+rvv10 (spin) | 500 | Mn2Pd2 | 14.915 | 75 | −76.00108 |  | 0.0000 |
| VASP | r2scan+rvv10 (spin) | 500 | Mn2Pd2 | 14.915 | 80 | −76.08315 |  | 0.0000 |
| VASP | r2scan+rvv10 (spin) | 500 | Mn1Pd1 | 14.915 | 140 | −38.02507 |  | 0.0000 |
| VASP | r2scan+rvv10 (spin) | 500 | Mn2Pd2 | 14.915 | 140 | −76.01962 |  | 0.0000 |
| VASP | r2scan+rvv10 (spin) | 500 | Mn2Pd2 | 14.915 | 128 | −76.02653 |  | 0.0000 |
| VASP | r2scan+rvv10 (spin) | 500 | Mn1Pd1 | 14.915 | 144 | −38.03139 |  | 0.0000 |
| VASP | r2scan+rvv10 (spin) | 500 | Mn4Pd4 | 14.915 | 48 | −152.01676 |  | 0.1673 |
| VASP | r2scan+rvv10 (spin) | 500 | Mn1Pd1 | 14.915 | 165 | −38.02220 |  | 0.0000 |
| VASP | r2scan+rvv10 (spin) | 600 | Mn2Pd2 | 14.505 | 24 | −76.43196 | 0.161 | 0.0000 |
| VASP | r2scan+rvv10 (spin) | 600 | Mn2Pd2 | 14.528 | 24 | −76.42030 | −0.048 | 0.0000 |
| VASP | r2scan+rvv10 (spin) | 600 | Mn2Pd2 | 14.528 | 189 | −76.44229 | −0.012 | 0.0000 |
| VASP | r2scan+rvv10 (spin) | 500 | Mn1Pd1 | 15.056 | 135 | −38.02394 |  | 0.0000 |
| VASP | r2scan+rvv10 (spin) | 500 | Mn2Pd2 | 15.056 | 75 | −76.13137 |  | 0.0000 |
| VASP | r2scan+rvv10 (spin) | 500 | Mn1Pd1 | 15.056 | 150 | −38.02359 |  | 0.0000 |
| VASP | r2scan+rvv10 (spin) | 600 | Mn2Pd2 | 14.725 | 18 | −76.24156 | −0.013 | 0.0000 |
| VASP | r2scan+rvv10 (spin) | 600 | Mn2Pd2 | 14.680 | 21 | −76.26281 | 0.066 | 0.0000 |
| VASP | r2scan+rvv10 (spin) | 600 | Mn2Pd2 | 14.680 | 180 | −76.24227 | 0.369 | 0.0000 |
| VASP | r2scan+rvv10 (spin) | 500 | Mn1Pd1 | 14.528 | 144 | −37.94586 |  | 0.0000 |
| VASP | r2scan+rvv10 (spin) | 500 | Mn2Pd2 | 14.528 | 80 | −76.39496 |  | 0.0000 |
| VASP | r2scan+rvv10 (spin) | 500 | Mn2Pd2 | 14.528 | 84 | −75.84766 |  | 0.0000 |
| VASP | r2scan+rvv10 (spin) | 500 | Mn1Pd1 | 14.528 | 147 | −37.94995 |  | 0.0000 |
| VASP | r2scan+rvv10 (spin) | 500 | Mn2Pd2 | 14.528 | 84 | −76.17651 |  | 0.0000 |
| VASP | r2scan+rvv10 (spin) | 500 | Mn1Pd1 | 14.528 | 165 | −37.94846 |  | 0.0000 |
| VASP | r2scan+rvv10 (spin) | 500 | V6Pd2 | 13.899 | 8 | −137.99189 |  | 0.0000 |
| VASP | r2scan+rvv10 (spin) | 600 | V6Pd2 | 13.577 | 10 | −138.10543 | −0.028 | 0.0000 |
| VASP | r2scan+rvv10 | 500 | V6Pd2 | 13.577 | 19 | −138.00045 |  | 0.0000 |
| VASP | r2scan+rvv10 (spin) | 500 | V6Pd2 | 13.577 | 19 | −138.02587 |  | 0.0000 |
| VASP | r2scan+rvv10 (spin) | 500 | V6Pd2 | 13.577 | 35 | −138.13466 |  | 0.0629 |
| VASP | r2scan+rvv10 (spin) | 500 | V6Pd2 | 13.577 | 39 | −138.02588 |  | 0.0013 |
| VASP | r2scan+rvv10 (spin) | 500 | V12Pd4 | 13.577 | 24 | −276.01489 |  | 0.0281 |
| VASP | r2scan+rvv10 (spin) | 600 | V6Pd2 | 13.725 | 19 | −138.23285 | 0.099 | 0.0159 |
| VASP | r2scan+rvv10 (spin) | 600 | V6Pd2 | 13.725 | 58 | −138.25474 | −0.117 | 0.0170 |
